# A pull to the peak of the stress for S15: Y2Ti3Pb3H30

Its self-consistent runs, the preliminary ones and those for corrections included. Energies and band edges depend on the cutoff and k-points, and different programs and functionals share no zero
| Program | Functional | Cutoff (eV) | Cell | Å³/atom | k-points | Energy (eV) | Pressure (GPa) | Largest force (eV/Å) |
| --- | --- | --- | --- | --- | --- | --- | --- | --- |
| Our DFT code | r2scan+rvv10 | 500 | Y2Ti3Pb3H30 | 11.675 | 55 | −51465.07930 | 0.000 | 0.0003 |
| Our DFT code | r2scan+rvv10 | 500 | Y2Ti3Pb3H30 | 11.683 | 109 | −51465.06833 | −0.001 | 0.0012 |
| Our DFT code | r2scan+rvv10 | 500 | Y2Ti3Pb3H30 | 11.733 | 85 | −51465.06012 | −0.189 | 0.0001 |
| Our DFT code | r2scan+rvv10 | 500 | Y2Ti3Pb3H30 | 11.851 | 85 | −51465.05547 | −0.401 | 0.0001 |
| Our DFT code | r2scan+rvv10 | 500 | Y2Ti3Pb3H30 | 11.851 | 85 | −51465.05981 | −0.226 | 0.0001 |
| Our DFT code | r2scan+rvv10 | 500 | Y2Ti3Pb3H30 | 11.733 | 85 | −51465.05939 | −0.281 | 0.0001 |
| Our DFT code | r2scan+rvv10 | 500 | Y2Ti3Pb3H30 | 11.733 | 85 | −51465.05908 | −0.187 | 0.0003 |
| Our DFT code | r2scan+rvv10 | 500 | Y2Ti3Pb3H30 | 11.733 | 85 | −51465.05736 | −0.186 | 0.0002 |
| Our DFT code | r2scan+rvv10 | 500 | Y2Ti3Pb3H30 | 11.740 | 85 | −51465.06038 | −0.233 | 0.0008 |
| Our DFT code | r2scan+rvv10 | 500 | Y2Ti3Pb3H30 | 11.904 | 85 | −51464.91833 | −0.901 | 0.0002 |
| Our DFT code | r2scan+rvv10 | 500 | Y2Ti3Pb3H30 | 11.903 | 85 | −51464.91841 | −0.921 | 0.0008 |
| Our DFT code | r2scan+rvv10 | 500 | Y2Ti3Pb3H30 | 12.105 | 85 | −51464.50124 | −1.590 | 0.0003 |
| Our DFT code | r2scan+rvv10 | 500 | Y2Ti3Pb3H30 | 12.053 | 85 | −51464.50218 | −1.639 | 0.0008 |
| Our DFT code | r2scan+rvv10 | 500 | Y2Ti3Pb3H30 | 12.024 | 85 | −51464.50230 | −1.644 | 0.0002 |
| Our DFT code | r2scan+rvv10 | 500 | Y2Ti3Pb3H30 | 12.118 | 85 | −51463.91876 | −1.977 | 0.0006 |
| Our DFT code | r2scan+rvv10 | 500 | Y2Ti3Pb3H30 | 12.101 | 85 | −51463.91930 | −2.007 | 0.0011 |
| Our DFT code | r2scan+rvv10 | 500 | Y2Ti3Pb3H30 | 12.149 | 85 | −51463.77771 | −0.359 | 0.0021 |
| Our DFT code | r2scan+rvv10 | 500 | Y2Ti3Pb3H30 | 11.929 | 85 | −51463.79503 | −0.719 | 0.0007 |
| Our DFT code | r2scan+rvv10 | 500 | Y2Ti3Pb3H30 | 11.980 | 85 | −51463.79794 | −0.644 | 0.0008 |
| Our DFT code | r2scan+rvv10 | 500 | Y2Ti3Pb3H30 | 11.982 | 85 | −51463.79857 | −0.611 | 0.0024 |
| Our DFT code | r2scan+rvv10 | 500 | Y2Ti3Pb3H30 | 12.066 | 85 | −51464.22189 | −1.938 | 0.0020 |
| Our DFT code | r2scan+rvv10 | 500 | Y2Ti3Pb3H30 | 12.075 | 85 | −51464.22212 | −1.921 | 0.0025 |
| Our DFT code | r2scan+rvv10 | 500 | Y2Ti3Pb3H30 | 12.129 | 85 | −51463.61810 | −1.866 | 0.0008 |
| Our DFT code | r2scan+rvv10 | 500 | Y2Ti3Pb3H30 | 12.089 | 85 | −51463.61837 | −1.892 | 0.0014 |
| Our DFT code | r2scan+rvv10 | 500 | Y2Ti3Pb3H30 | 12.089 | 85 | −51464.07246 | −1.958 | 0.0009 |
| Our DFT code | r2scan+rvv10 | 500 | Y2Ti3Pb3H30 | 12.093 | 85 | −51464.07269 | −1.968 | 0.0008 |
| Our DFT code | r2scan+rvv10 | 500 | Y2Ti3Pb3H30 | 12.096 | 85 | −51463.76592 | −2.000 | 0.0062 |
